# Optical properties: In4TeCl16, polymorph S4

The nominal charges in In4TeCl16 are In +3, Te +4 and Cl -1.

Optical properties of In4TeCl16 in polymorph S4
Structure: S4 (P1), 42 atoms
Method: independent electrons in r²SCAN+rVV10, shifted by 0.57 eV to HSE06's gap
Left out: excitons, local fields (not in the ±; a field response has them), transitions that need a phonon, spin–orbit coupling in the spectrum, bands over 25 eV up


VASP, static dielectric tensor before the shift
     E(ev)        X           Y           Z          XY          YZ          ZX
    0.000000    3.616766    3.474741    3.491838    0.000225    0.002552    0.066559

VASP, HSE06's levels at the band edges (eV)
 k-point     5 :       0.0000    0.5000    0.5000
  band No.  band energies     occupation
    169      -0.6958      2.00000
    170      -0.3912      2.00000
    171       3.5855      0.00000
    172       3.8630      0.00000
 k-point     6 :       0.0000    0.0000    0.5000
  band No.  band energies     occupation
    169      -0.6927      2.00000
    170      -0.3994      2.00000
    171       3.5177      0.00000
    172       3.7816      0.00000

Direct transitions in r²SCAN+rVV10, with oscillator strengths f along x, y, z
lowest: 3.344 eV at (0, 0, 0.5), (Cl p 74% and Te s 21%) → (Te p 36%, Cl p 28% and In s 25%), f = 0.0227, 0.0000, 0.7945

First and highest prominent peaks of the mean ε₂ below 14 eV
4.30 eV: 2.06, Cl p → Te p 37% and Cl p → Cl p 24%
8.98 eV: 4.22, Cl p → In p 51% and Cl p → Cl p 16%
11.70 eV: 3.28, Cl p → Cl p 29% and Cl p → In p 28%

Highest prominent peak of the loss function below 25 eV
23.3 eV: 2.28
the last 2 eV aren't reliable (no local fields, and the bands are running out); highest peak before them, 20.2 eV: 1.84

Colour of daylight after 10 µm (CIELAB)
after the shift: L* 100, a* 0, b* 0
with no shift: L* 100, a* 0, b* 0

Values (± is the change between k-meshes, and at least the last digit; the spectrum's two meshes share their count along a₂ and a₃)
Gap in r²SCAN+rVV10 (eV): 3.34
Gap in HSE06 (eV): 3.91 ± 0.01
Least direct gap after the shift (eV): 3.92 ± 0.01
Gap in HSE06 with r²SCAN's spin–orbit change (eV): 3.69 ± 0.01
Mean electronic permittivity after the shift: 3.35 ± 0.01
Most that the missing bands could add to it, by the sum rule: 0.16
Mean permittivity with no shift: 3.53
Mean index at 589 nm: 1.886 ± 0.001
Birefringence at 589 nm without local fields: 0.053 ± 0.001
Abbe number: 20 ± 1
Energy at which absorption first reaches 1 per µm (eV): 3.94 ± 0.01
Absorption 0.5 eV above the least direct gap (1/µm): 14.4 ± 0.1
Exciton's radius in the hydrogen model (Å): 1.6 (under the model's least radius, 8; binding: no value)
Ideal solar efficiency of a 500 nm film (%): 0.1 ± 0.1
Solar limit of a perfect absorber with the same gap (%): 0.1 ± 0.1



Wall time and hardware
Rough PBE steps, only to start the orbitals (for the spectrum), in VASP at 600 eV, 42 atoms of S4 (P1), 4 k-points, 208 bands: 384 s on 16 CPU cores (Intel(R) Xeon(R) Processor)
r²SCAN+rVV10, self-consistent (for the spectrum), in VASP at 600 eV, 42 atoms of S4 (P1), 4 k-points, 208 bands: 883 s on 16 CPU cores (Intel(R) Xeon(R) Processor)
r²SCAN+rVV10, dielectric function at the held density (for the spectrum), in VASP at 600 eV, 42 atoms of S4 (P1), 8 k-points, 528 bands: 1386 s on 16 CPU cores (Intel(R) Xeon(R) Processor)
r²SCAN+rVV10, dielectric function at the held density (for the spectrum), in VASP at 600 eV, 42 atoms of S4 (P1), 12 k-points, 528 bands: 1985 s on 16 CPU cores (Intel(R) Xeon(R) Processor)
r²SCAN+rVV10, dipoles at single k-points at the held density (for the spectrum), in VASP at 600 eV, 42 atoms of S4 (P1), 3 k-points, 224 bands: 460 s on 16 CPU cores (Intel(R) Xeon(R) Processor)
Rough PBE steps, only to start the orbitals (for HSE06's gap), in VASP at 500 eV, 42 atoms of S4 (P1), 4 k-points, 208 bands: 134 s on 16 CPU cores (AMD EPYC)
r²SCAN, self-consistent (for HSE06's gap), in VASP at 500 eV, 42 atoms of S4 (P1), 4 k-points, 208 bands: 234 s on 16 CPU cores (AMD EPYC)
r²SCAN, continued with the band edges' points (for HSE06's gap), in VASP at 500 eV, 42 atoms of S4 (P1), 6 k-points, 208 bands: 247 s on 16 CPU cores (AMD EPYC)
HSE06, self-consistent from converged r²SCAN orbitals (for HSE06's gap), in VASP at 500 eV, 42 atoms of S4 (P1), 6 k-points, 192 bands: 2118 s on 16 CPU cores (AMD EPYC)
Rough PBE steps, only to start the orbitals (for the error bar of HSE06's gap), in VASP at 500 eV, 42 atoms of S4 (P1), 2 k-points, 208 bands: 120 s on 16 CPU cores (AMD EPYC)
r²SCAN, self-consistent (for the error bar of HSE06's gap), in VASP at 500 eV, 42 atoms of S4 (P1), 2 k-points, 208 bands: 112 s on 16 CPU cores (AMD EPYC)
r²SCAN, continued with the band edges' points (for the error bar of HSE06's gap), in VASP at 500 eV, 42 atoms of S4 (P1), 4 k-points, 208 bands: 237 s on 16 CPU cores (AMD EPYC)
HSE06, self-consistent from converged r²SCAN orbitals (for the error bar of HSE06's gap), in VASP at 500 eV, 42 atoms of S4 (P1), 4 k-points, 192 bands: 694 s on 16 CPU cores (AMD EPYC)
Rough PBE steps, only to start the orbitals (for the spin–orbit change), in VASP at 500 eV, 42 atoms of S4 (P1), 2 k-points, 208 bands: 83 s on 16 CPU cores (AMD EPYC)
r²SCAN, self-consistent (for the spin–orbit change), in VASP at 500 eV, 42 atoms of S4 (P1), 2 k-points, 208 bands: 89 s on 16 CPU cores (AMD EPYC)
r²SCAN, continued with the band edges' points (for the spin–orbit change), in VASP at 500 eV, 42 atoms of S4 (P1), 4 k-points, 208 bands: 164 s on 16 CPU cores (AMD EPYC)
Rough PBE steps, only to start the orbitals of spinors (for the spin–orbit change), in VASP at 500 eV, 42 atoms of S4 (P1), 2 k-points, 416 bands: 413 s on 16 CPU cores (AMD EPYC)
r²SCAN with spin–orbit coupling, self-consistent (for the spin–orbit change), in VASP at 500 eV, 42 atoms of S4 (P1), 2 k-points, 416 bands: 356 s on 16 CPU cores (AMD EPYC)
r²SCAN with spin–orbit coupling, continued with the band edges' points (for the spin–orbit change), in VASP at 500 eV, 42 atoms of S4 (P1), 4 k-points, 416 bands: 680 s on 16 CPU cores (AMD EPYC)

Further known sources of error: the limited number of empty bands.
